# Excerpts of the DFT runs: K6Rb6Tl6Hg7Au7F32

Calculated with VASP (r²SCAN+rVV10).

The nominal charges in K6Rb6Tl6Hg7Au7F32 are K +1, Rb +1, Tl +1, Hg +1, Au +1 and F -1.

VASP, the last line of OSZICAR for every state that had DFT:
polymorph F1, state F1-1, 64 atoms: 1 F= -.13626884E+04 E0= -.13626790E+04  d E =-.186725E-01
    E0 / atoms = -1362.67900 / 64 = -21.29186 eV
polymorph F1, state F1-27, 64 atoms: 1 F= -.13625907E+04 E0= -.13625799E+04  d E =-.216109E-01
    E0 / atoms = -1362.57990 / 64 = -21.29031 eV
polymorph F1, state F1-76, 64 atoms: 1 F= -.13624566E+04 E0= -.13624472E+04  d E =-.187188E-01
    E0 / atoms = -1362.44720 / 64 = -21.28824 eV
polymorph S103, state S103, 64 atoms: 1 F= -.13624509E+04 E0= -.13624404E+04  d E =-.210164E-01
    E0 / atoms = -1362.44040 / 64 = -21.28813 eV
polymorph S57, state S57, 64 atoms: 1 F= -.13624320E+04 E0= -.13624234E+04  d E =-.172668E-01
    E0 / atoms = -1362.42340 / 64 = -21.28787 eV
polymorph S82, state S82, 64 atoms: 1 F= -.13624120E+04 E0= -.13623927E+04  d E =-.385154E-01
    E0 / atoms = -1362.39270 / 64 = -21.28739 eV
polymorph S36, state S36, 64 atoms: 1 F= -.13623894E+04 E0= -.13623785E+04  d E =-.218228E-01
    E0 / atoms = -1362.37850 / 64 = -21.28716 eV
polymorph S95, state S95, 64 atoms: 1 F= -.13623353E+04 E0= -.13623266E+04  d E =-.174836E-01
    E0 / atoms = -1362.32660 / 64 = -21.28635 eV
polymorph S73, state S73, 64 atoms: 1 F= -.13623129E+04 E0= -.13623032E+04  d E =-.194477E-01
    E0 / atoms = -1362.30320 / 64 = -21.28599 eV
polymorph S48, state S48, 64 atoms: 1 F= -.13622438E+04 E0= -.13622270E+04  d E =-.335987E-01
    E0 / atoms = -1362.22700 / 64 = -21.28480 eV
polymorph S48, state S54, 64 atoms: 1 F= -.13622127E+04 E0= -.13621972E+04  d E =-.310719E-01
    E0 / atoms = -1362.19720 / 64 = -21.28433 eV
polymorph S48, state S71, 64 atoms: 1 F= -.13622036E+04 E0= -.13621877E+04  d E =-.318611E-01
    E0 / atoms = -1362.18770 / 64 = -21.28418 eV
polymorph F1, state F1-453, 64 atoms: 1 F= -.13621490E+04 E0= -.13621380E+04  d E =-.219642E-01
    E0 / atoms = -1362.13800 / 64 = -21.28341 eV
polymorph F1, state F1-SQS, 64 atoms: 1 F= -.13529257E+04 E0= -.13529242E+04  d E =-.300573E-02  mag=    -0.9925
    E0 / atoms = -1352.92420 / 64 = -21.13944 eV
The same for the competing phases that are in no reaction up to 1200 K:
KF (a lone molecule), 2 atoms: 1 F= -.14358526E+02 E0= -.14358526E+02  d E =-.177844E-29
    E0 / atoms = -14.35853 / 2 = -7.17926 eV
RbF (a lone molecule), 2 atoms: 1 F= -.22124739E+02 E0= -.22124739E+02  d E =-.128189E-21
    E0 / atoms = -22.12474 / 2 = -11.06237 eV

VASP's OSZICAR for state F1-27:
       N       E                     dE             d eps       ncg     rms          rms(c)
DAV:   1    -0.137608663600E+04   -0.13761E+04   -0.44739E+01 22030   0.467E+01    0.451E+01
DAV:   2    -0.138765013032E+04   -0.11563E+02   -0.50748E+01 24440   0.329E+01    0.299E+01
DAV:   3    -0.137197276587E+04    0.15677E+02   -0.32968E+01 23960   0.212E+01    0.191E+01
DAV:   4    -0.136416454274E+04    0.78082E+01   -0.15955E+01 25880   0.132E+01    0.822E+00
DAV:   5    -0.136298476747E+04    0.11798E+01   -0.54467E+00 25590   0.732E+00    0.472E+00
DAV:   6    -0.136291046584E+04    0.74302E-01   -0.11766E+00 24370   0.792E+00    0.290E+00
DAV:   7    -0.136281095164E+04    0.99514E-01   -0.50342E-01 24470   0.252E+00    0.289E+00
DAV:   8    -0.136262195850E+04    0.18899E+00   -0.30432E-01 23750   0.321E+00    0.136E+00
DAV:   9    -0.136259610714E+04    0.25851E-01   -0.19416E-01 25170   0.168E+00    0.571E-01
DAV:  10    -0.136259042431E+04    0.56828E-02   -0.43365E-02 25700   0.125E+00    0.373E-01
DAV:  11    -0.136259224025E+04   -0.18159E-02   -0.23351E-02 23830   0.591E-01    0.385E-01
DAV:  12    -0.136259082831E+04    0.14119E-02   -0.36897E-03 26150   0.368E-01    0.211E-01
DAV:  13    -0.136259085632E+04   -0.28013E-04   -0.15599E-03 25500   0.142E-01    0.170E-01
DAV:  14    -0.136259064551E+04    0.21081E-03   -0.10781E-03 22000   0.231E-01    0.484E-02
DAV:  15    -0.136259068654E+04   -0.41034E-04   -0.36755E-04 22800   0.900E-02    0.460E-02
DAV:  16    -0.136259069045E+04   -0.39090E-05   -0.51388E-05 12530   0.319E-02
   1 F= -.13625907E+04 E0= -.13625799E+04  d E =-.216109E-01

VASP's OUTCAR for state F1-27, positions and forces, with the atoms in the order F F F F F F F F F F F F F F F F F F F F F F F F F F F F F F F F K K K K K K Rb Rb Rb Rb Rb Rb Au Au Au Au Au Au Au Hg Hg Hg Hg Hg Hg Hg Tl Tl Tl Tl Tl Tl:
 POSITION                                       TOTAL-FORCE (eV/Angst)
 -----------------------------------------------------------------------------------
      4.82950      5.09877      7.79000        -0.038672     -0.013852     -0.005120
      5.46132     12.32074     14.91081         0.001500     -0.024430      0.021318
      3.15311     14.35722     12.22035        -0.000495      0.002177      0.000083
      5.86087      5.77405     11.97440         0.003967     -0.003264     -0.000376
      3.21433      0.70522      1.17753         0.000227     -0.007901     -0.009528
      9.53434     10.78852     13.86452         0.001014      0.002885      0.001227
      7.09967      5.41862      9.04442         0.002765     -0.000132      0.015531
      5.57071      9.21193      1.68859        -0.003511      0.002335     -0.006625
      1.86379      9.64803      6.31654         0.004083     -0.010553     -0.013953
      5.12885      6.58172      0.64304        -0.027812     -0.002409      0.005631
      4.69732     11.47248      4.39746        -0.010917     -0.015195      0.010210
      4.48062      9.95136      8.35053         0.000141      0.005067      0.005134
      7.87218      3.50967      6.93122         0.006117     -0.023784     -0.032112
      2.29095      6.33979      7.56821         0.023967      0.000856      0.005133
      2.29561      6.03456     11.10633        -0.002384     -0.004057      0.004049
      8.20507      6.32370     13.73826         0.000976     -0.002262     -0.003163
      1.36941      7.96261      1.83628         0.009940     -0.002408     -0.012508
      3.72040      2.79183      6.75391         0.003465      0.002959     -0.014591
      4.55737     15.93857     14.71014         0.000914     -0.004991     -0.007099
      7.23295      9.05140     14.66376        -0.003229      0.008522      0.007640
      7.33917     11.30528      8.95621        -0.000175      0.002403      0.002434
      4.46537     12.58200      9.68179         0.000140     -0.001421      0.004754
      3.52672      8.05676     14.52301         0.003995      0.003307     -0.004998
      3.89707      9.73901     11.20668         0.000476      0.002128      0.001525
      2.13650     10.77230      2.84560         0.004019     -0.022849      0.015236
      7.77700     15.09741     13.99779         0.001618     -0.000435     -0.005853
      6.98430      9.49496      4.04935         0.021693     -0.000134      0.006421
      6.27894     11.64692     11.83693         0.000567      0.001779      0.002361
      6.74474      9.00696     10.77334        -0.001144      0.001670      0.001789
      6.52512      7.88511      7.60500         0.001179      0.026576      0.024936
      7.80036     14.42427     10.81684         0.000462     -0.000106      0.006373
      7.15745     12.44998      6.18002        -0.009261      0.018467     -0.017508
      5.14908     10.09370     13.53043        -0.001853     -0.004052     -0.012062
      5.71231      6.62743     14.38742        -0.000296     -0.003808      0.000815
      6.14186     10.10926      6.36551        -0.004781     -0.008723      0.001866
      3.29300      9.42765      0.61962         0.001480      0.010665      0.002514
      8.81195      8.40525     12.39260         0.000698     -0.004373     -0.004309
      6.68638     13.87285      8.47633         0.001681      0.004901      0.006087
      4.91758      7.06881      9.81525         0.002642     -0.001928     -0.004128
      8.98180     11.93821     11.34581         0.000570      0.002835     -0.002172
      9.80944     13.51584     14.93635        -0.003335      0.010709     -0.002292
      2.51856      4.00206      9.24175        -0.002099      0.004749      0.006427
      2.79374     11.96564      7.25165         0.001614     -0.000891     -0.000997
      5.69899     14.16436     12.61522         0.000712      0.007655     -0.005893
      1.02507      3.16191      4.67585         0.047086     -0.041571      0.037071
      3.91092      6.88230      3.87212        -0.017801     -0.008665     -0.028640
      5.84287      5.02778      4.35664         0.000524      0.023463      0.042134
      3.52030      4.08609      3.21307         0.014799     -0.015000     -0.002821
      1.39121      6.11267      4.48921        -0.009243     -0.009735      0.005977
      1.03983      4.36329      2.12206         0.025473     -0.017109      0.020225
      5.91845      2.61617      2.28449        -0.026201     -0.010502     -0.001714
      6.31249     11.14850      2.51860        -0.004971      0.012386      0.007231
      6.46897      1.03517      0.17292         0.003397     -0.003798      0.000557
      3.45644      5.07935      6.02338        -0.001284      0.020782      0.024837
      2.23540      1.63492      2.87081        -0.017842      0.019618     -0.023641
      2.97313      5.94746      1.16666         0.022394      0.040788      0.008205
      6.35027      7.38700      2.82747         0.015455      0.023529      0.017003
      4.93851      2.36155      4.84723        -0.012873     -0.005229     -0.034534
      8.67385      8.60264      8.68529        -0.007976     -0.008660      0.001123
      5.53500     10.68703     10.06077        -0.002975     -0.007966     -0.007118
      7.76507      4.81318     12.14932        -0.000747      0.005582     -0.009834
      2.31035      9.00002      4.21181        -0.001570      0.019805     -0.007634
      6.12040      4.48357      0.12254         0.003264     -0.021430      0.003933
      6.95232      5.78761      6.93693        -0.021570      0.025024     -0.046563
 -----------------------------------------------------------------------------------
    total drift:                                0.007550     -0.003060     -0.019861
